# Thermal expansion and heat capacity: Hf8GaMo4, polymorph F2

Hf8GaMo4 is treated as an alloy, with no charges.

Thermal expansion and heat capacity of polymorph F2, from harmonic phonons in the learned potential
Polymorph F2's values are those of ordering F2-1 (C2/m, 26 atoms) alone. It stands for 100% of the weight at 300 K, which is its own and that of any other orderings that weren't calculated and are assigned to it. It is periodic, so disorder among the sites isn't included.
| At 300 K | Value | Error bar | The bar covers |
| --- | --- | --- | --- |
| Volume expansion, first order (10⁻⁶/K) | 20.5 | ±1.9 | supercell, mesh and strain; the two theories; the potential against DFT |
| Volume expansion, quasi-harmonic over volume (10⁻⁶/K) | 21.3 | ±2.0 | the two theories; the fit's range; the potential against DFT |
| Grüneisen parameter, αBV/Cv | 1.35 | ±0.09 | supercell, mesh and strain; the two theories; the potential against DFT |
| Cp (J/(K mol of atoms)) | 24.29 | ±0.04 | supercell, mesh and strain; the expansion's bar |
| Vibrational entropy (J/(K mol of atoms)) | 38.97 | ±0.25 | supercell, mesh and strain; the potential against DFT |
| Static bulk modulus (GPa) | 136.1 | ±2.7 | supercell, mesh and strain; the potential against DFT |
| Bulk modulus, quasi-harmonic over volume (GPa) | 132.5 | ±2.6 | the fit's range; the potential against DFT |
| Cp (J/(g K)) | 0.168 | ±0.001 | supercell, mesh and strain; the expansion's bar |
| Debye temperature of the hot limit, from the mean square frequency (K) | 252 | not calculated | nothing |

Linear expansion of F2 at 300 K, to first order (10⁻⁶/K)
| Run | Along a | Along b | Along c | Least principal value | Middle | Greatest |
| --- | --- | --- | --- | --- | --- | --- |
| Main | 7.0 | 6.5 | 7.1 | 6.5 | 6.9 | 7.2 |
| Repeated with other settings | 6.9 | 6.6 | 7.0 | 6.6 | 6.8 | 7.1 |

Against temperature
| T (K) | Volume expansion, first order (10⁻⁶/K) | Volume expansion, quasi-harmonic over volume (10⁻⁶/K) | Cp, first order (J/(g K)) | Bulk modulus, quasi-harmonic over volume (GPa) |
| --- | --- | --- | --- | --- |
| 100 | 15.6 | 16.0 | 0.129 | 134.9 |
| 200 | 19.6 | 20.2 | 0.160 | 133.7 |
| 300 | 20.5 | 21.3 | 0.168 | 132.5 |
| 400 | 20.9 | 21.9 | 0.171 | 131.4 |
| 600 | 21.1 | 22.6 | 0.174 | 128.9 |
| 900 | 21.2 | 23.4 | 0.176 | 125.3 |

Sources of the error bar on the first-order volume expansion of F2, added in quadrature
| Source | Arithmetic | Change (10⁻⁶/K) |
| --- | --- | --- |
| supercell, mesh and strain | 20.56 − 20.55 | 0.01 |
| the two theories | 21.34 − 20.55 | 0.79 |
| the potential against DFT | 20.55 × (1.02²/0.96 − 1) | 1.72 |

Limits and warnings
No bar covers anharmonicity beyond the quasi-harmonic level or the functional's error. The test against DFT enters only as overall ratios of the forces in a fixed cell, and strains nothing, so the potential's error can be far over these bars, most of all in the bulk modulus.
Values above room temperature assume that the phase survives. The electrons' heat capacity is left out.

Wall time and hardware
The relaxation and the phonons at rest, under strain and at each volume, with their tests, in the learned potential, for F2 (26 atoms in the cell): 203 s on one H100 and 20 CPU cores, both shared with up to five other calculations.
